# Self-consistent phonons for F1-1: SrLi2ThO4

Its self-consistent runs, the preliminary ones and those for corrections included. Energies and band edges depend on the cutoff and k-points, and different programs and functionals share no zero. A gap that is reported also takes in k-points off these meshes
| Program | Functional | Cutoff (eV) | Cell | Å³/atom | k-points | Energy (eV) | Band edges on its mesh (eV) | Pressure (GPa) | Largest force (eV/Å) |
| --- | --- | --- | --- | --- | --- | --- | --- | --- | --- |
| Our DFT code | r2scan+rvv10 | 500 | Li4Sr2Th2O8 | 12.860 | 26 | −38983.81686 | 8.1706 12.7224 | −0.299 | 0.0231 |
| Our DFT code | r2scan+rvv10 | 500 | Li4Sr2Th2O8 | 12.834 | 26 | −38983.81767 | 8.1947 12.7550 | 0.002 | 0.0059 |
| Our DFT code | r2scan+rvv10 | 500 | Li4Sr2Th2O8 | 12.834 | 101 | −38983.81769 | 8.1948 12.7550 | 0.002 | 0.0059 |
| Our DFT code | r2scan+rvv10 | 500 | Li4Sr2Th2O8 | 12.834 | 13 | −38983.81745 | 8.1948 12.7550 | 0.002 | 0.0058 |
| Our DFT code | r2scan+rvv10 | 500 | Li8Sr4Th4O16 | 13.187 | 7 | −77962.80210 | 8.0893 12.2156 | −1.668 | 4.3039 |
| Our DFT code | r2scan+rvv10 | 500 | Li8Sr4Th4O16 | 13.187 | 7 | −77963.86474 | 8.0065 12.1765 | −1.153 | 4.5072 |
| Our DFT code | r2scan+rvv10 | 500 | Li8Sr4Th4O16 | 13.187 | 7 | −77964.04003 | 8.0915 12.1536 | −0.325 | 2.8995 |
| Our DFT code | r2scan+rvv10 | 500 | Li8Sr4Th4O16 | 13.187 | 7 | −77963.13646 | 8.2267 12.0752 | 2.231 | 5.3694 |
| Our DFT code | r2scan+rvv10 | 500 | Li8Sr4Th4O16 | 13.187 | 7 | −77964.02183 | 8.0196 12.1546 | −0.271 | 3.0220 |
| Our DFT code | r2scan+rvv10 | 500 | Li8Sr4Th4O16 | 13.187 | 7 | −77964.11258 | 7.9915 12.0089 | −1.051 | 3.6934 |
| Our DFT code | r2scan+rvv10 | 500 | Li8Sr4Th4O16 | 13.187 | 7 | −77963.82241 | 8.0884 12.1774 | −1.886 | 4.3237 |
| Our DFT code | r2scan+rvv10 | 500 | Li8Sr4Th4O16 | 13.187 | 7 | −77963.57982 | 7.9939 12.1020 | −0.935 | 2.7294 |
| Our DFT code | r2scan+rvv10 | 500 | Li8Sr4Th4O16 | 13.187 | 7 | −77963.73733 | 7.9729 12.1609 | −0.423 | 4.3753 |
| Our DFT code | r2scan+rvv10 | 500 | Li8Sr4Th4O16 | 13.187 | 7 | −77963.34965 | 7.8091 12.2443 | −0.347 | 4.0320 |
| Our DFT code | r2scan+rvv10 | 500 | Li8Sr4Th4O16 | 13.187 | 7 | −77963.42608 | 8.0554 11.8840 | −0.520 | 5.2078 |
| Our DFT code | r2scan+rvv10 | 500 | Li8Sr4Th4O16 | 13.187 | 7 | −77963.99913 | 7.9158 12.1589 | −2.699 | 3.1415 |
| Our DFT code | r2scan+rvv10 | 500 | Li8Sr4Th4O16 | 13.187 | 7 | −77964.16355 | 7.9882 12.1689 | −2.106 | 2.7490 |
| Our DFT code | r2scan+rvv10 | 500 | Li8Sr4Th4O16 | 13.187 | 7 | −77964.30254 | 8.0194 12.0234 | −2.185 | 3.2070 |
